# Tests for magnetic moments: La2CeZn3Pb3Br21

The nominal charges in La2CeZn3Pb3Br21 are La +3, Ce +3, Zn +2, Pb +2 and Br -1.

Our DFT code, spin-polarised r²SCAN+U with U in eV of Ce 2.31 (matched to HSE06), polymorph F2 (state S5), seeded moments: free atoms (some lines and columns)
Crystal: 60 atoms, lattice volume = 1779.506 Å³
Starting moments: Σ|m| = 2 μB on 2 of 60 sites
SCF iter   1: F=-234746.295614 eV  dr2=1.26e4  M=0.209 μB ∫|m|=0.777 μB
SCF iter   2: F=-246879.508330 eV  dr2=5.21e2  M=0.040 μB ∫|m|=0.332 μB
SCF iter  13: F=-247106.796045 eV  dr2=1.32e-2  M=2.000 μB ∫|m|=2.252 μB
SCF iter  24: F=-247106.933018 eV  dr2=1.64e-6  M=2.000 μB ∫|m|=2.267 μB
SCF converged after 24 iterations
Magnetization: 2.0000 μB (260.0000 up, 258.0000 down)
Absolute magnetization: 2.2293 μB (∫|ρ↑−ρ↓|, with the PAW one-centre terms)
E sigma→0 (E₀):  -247106.933018 eV

Our DFT code, spin-polarised r²SCAN+U with U in eV of Ce 2.31 (matched to HSE06), polymorph F2 (state S5), seeded moments: nominal charges (some lines and columns)
Crystal: 60 atoms, lattice volume = 1779.506 Å³
Starting moments: Σ|m| = 1.9 μB on 2 of 60 sites
SCF iter   1: dr2=1.26e4  M=0.185 μB ∫|m|=0.738 μB
SCF iter   2: dr2=5.21e2  M=0.036 μB ∫|m|=0.314 μB
SCF iter  10: F=-247106.888623 eV  dr2=1.50e-1  M=2.000 μB ∫|m|=2.279 μB
SCF iter  18: F=-247106.929901 eV  dr2=3.19e-6  M=2.000 μB ∫|m|=2.267 μB
SCF converged after 18 iterations
Magnetization: 2.0000 μB (260.0000 up, 258.0000 down)
Absolute magnetization: 2.2288 μB (∫|ρ↑−ρ↓|, with the PAW one-centre terms)
E sigma→0 (E₀):  -247106.929901 eV

Our DFT code, spin-polarised r²SCAN+U with U in eV of Ce 2.31 (matched to HSE06), polymorph F2 (state S5), seeded moments: last state (some lines and columns)
Crystal: 60 atoms, lattice volume = 1779.506 Å³
Starting moments: Σ|m| = 2.02 μB on 2 of 60 sites
SCF iter   1: dr2=1.26e4  M=0.198 μB ∫|m|=0.782 μB
SCF iter   2: dr2=5.21e2  M=0.039 μB ∫|m|=0.335 μB
SCF iter   9: dr2=4.34e-1  M=2.000 μB ∫|m|=2.324 μB
SCF iter  16: F=-247106.933115 eV  dr2=1.37e-5  M=2.000 μB ∫|m|=2.267 μB
SCF converged after 16 iterations
Magnetization: 2.0000 μB (260.0000 up, 258.0000 down)
Absolute magnetization: 2.2291 μB (∫|ρ↑−ρ↓|, with the PAW one-centre terms)
E sigma→0 (E₀):  -247106.933115 eV

Our DFT code, spin-polarised r²SCAN+U with U in eV of Ce 3.97, polymorph F3 (state F3-46), seeded moments: free atoms (some lines and columns)
Crystal: 60 atoms, lattice volume = 1814.057 Å³
Starting moments: Σ|m| = 2 μB on 2 of 60 sites
SCF iter   1: F=-240217.634956 eV  dr2=7.05e3  M=1.318 μB ∫|m|=1.769 μB
SCF iter   2: F=-246980.019153 eV  dr2=1.96e2  M=0.032 μB ∫|m|=0.344 μB
SCF iter  28: F=-247073.726000 eV  dr2=3.94e1  M=0.953 μB ∫|m|=1.362 μB
SCF iter  54: F=-247106.630496 eV  dr2=2.87e-6  M=2.000 μB ∫|m|=2.246 μB
SCF converged after 54 iterations
Magnetization: 2.0000 μB (260.0000 up, 258.0000 down)
Absolute magnetization: 2.2088 μB (∫|ρ↑−ρ↓|, with the PAW one-centre terms)
E sigma→0 (E₀):  -247106.630496 eV

Our DFT code, spin-polarised r²SCAN+U with U in eV of Ce 3.97, polymorph F3 (state F3-46), seeded moments: nominal charges (some lines and columns)
Crystal: 60 atoms, lattice volume = 1814.057 Å³
Starting moments: Σ|m| = 1.9 μB on 2 of 60 sites
SCF iter   1: dr2=7.10e3  M=0.720 μB ∫|m|=1.112 μB
SCF iter   2: dr2=3.73e2  M=0.001 μB ∫|m|=0.291 μB
SCF iter   9: dr2=1.27e-1  M=2.000 μB ∫|m|=2.274 μB
SCF iter  16: F=-247106.636854 eV  dr2=7.37e-6  M=2.000 μB ∫|m|=2.250 μB
SCF converged after 16 iterations
Magnetization: 2.0000 μB (260.0000 up, 258.0000 down)
Absolute magnetization: 2.2122 μB (∫|ρ↑−ρ↓|, with the PAW one-centre terms)
E sigma→0 (E₀):  -247106.636854 eV

Our DFT code, spin-polarised r²SCAN+U with U in eV of Ce 3.97, polymorph F3 (state F3-46), seeded moments: last state (some lines and columns)
Crystal: 60 atoms, lattice volume = 1814.057 Å³
Starting moments: Σ|m| = 2.02 μB on 2 of 60 sites
SCF iter   1: dr2=7.06e3  M=0.943 μB ∫|m|=1.368 μB
SCF iter   2: dr2=3.70e2  M=0.001 μB ∫|m|=0.308 μB
SCF iter   9: dr2=1.28e-1  M=2.000 μB ∫|m|=2.274 μB
SCF iter  16: F=-247106.640814 eV  dr2=2.91e-6  M=2.000 μB ∫|m|=2.250 μB
SCF converged after 16 iterations
Magnetization: 2.0000 μB (260.0000 up, 258.0000 down)
Absolute magnetization: 2.2121 μB (∫|ρ↑−ρ↓|, with the PAW one-centre terms)
E sigma→0 (E₀):  -247106.640814 eV

Our DFT code, spin-polarised r²SCAN+U with U in eV of Ce 3.52, polymorph S445 (a further ordering), seeded moments: free atoms (some lines and columns)
Crystal: 60 atoms, lattice volume = 1831.815 Å³
Starting moments: Σ|m| = 2 μB on 2 of 60 sites
SCF iter   1: F=-238233.781539 eV  dr2=9.09e3  M=0.596 μB ∫|m|=0.985 μB
SCF iter   2: F=-246913.786699 eV  dr2=4.18e2  M=0.000 μB ∫|m|=0.324 μB
SCF iter  24: F=-247105.946181 eV  dr2=8.81e-1  M=2.000 μB ∫|m|=2.261 μB
SCF iter  46: F=-247106.750157 eV  dr2=1.01e-6  M=2.000 μB ∫|m|=2.251 μB
SCF converged after 46 iterations
Magnetization: 2.0000 μB (260.0000 up, 258.0000 down)
Absolute magnetization: 2.2129 μB (∫|ρ↑−ρ↓|, with the PAW one-centre terms)
E sigma→0 (E₀):  -247106.750157 eV

Our DFT code, spin-polarised r²SCAN+U with U in eV of Ce 3.52, polymorph S445 (a further ordering), seeded moments: nominal charges (some lines and columns)
Crystal: 60 atoms, lattice volume = 1831.815 Å³
Starting moments: Σ|m| = 1.9 μB on 2 of 60 sites
SCF iter   1: dr2=9.09e3  M=0.442 μB ∫|m|=0.829 μB
SCF iter   2: dr2=4.18e2  M=0.000 μB ∫|m|=0.301 μB
SCF iter  11: F=-247106.716054 eV  dr2=4.09e-2  M=2.000 μB ∫|m|=2.254 μB
SCF iter  21: F=-247106.728589 eV  dr2=8.77e-7  M=2.000 μB ∫|m|=2.246 μB
SCF converged after 21 iterations
Magnetization: 2.0000 μB (260.0000 up, 258.0000 down)
Absolute magnetization: 2.2081 μB (∫|ρ↑−ρ↓|, with the PAW one-centre terms)
E sigma→0 (E₀):  -247106.728589 eV

Our DFT code, spin-polarised r²SCAN+U with U in eV of Ce 3.52, polymorph S445 (a further ordering), seeded moments: last state (some lines and columns)
Crystal: 60 atoms, lattice volume = 1831.815 Å³
Starting moments: Σ|m| = 2.02 μB on 2 of 60 sites
SCF iter   1: dr2=9.09e3  M=0.497 μB ∫|m|=0.905 μB
SCF iter   2: dr2=4.18e2  M=0.000 μB ∫|m|=0.318 μB
SCF iter   8: dr2=2.52e0  M=2.000 μB ∫|m|=2.293 μB
SCF iter  15: F=-247106.755400 eV  dr2=3.41e-5  M=2.000 μB ∫|m|=2.254 μB
SCF converged after 15 iterations
Magnetization: 2.0000 μB (260.0000 up, 258.0000 down)
Absolute magnetization: 2.2160 μB (∫|ρ↑−ρ↓|, with the PAW one-centre terms)
E sigma→0 (E₀):  -247106.755400 eV

Our DFT code, spin-polarised r²SCAN+U with U in eV of Ce 3.46, polymorph S335, seeded moments: free atoms (some lines and columns)
Crystal: 60 atoms, lattice volume = 1863.776 Å³
Starting moments: Σ|m| = 2 μB on 2 of 60 sites
SCF iter   1: F=-236826.072187 eV  dr2=1.05e4  M=0.193 μB ∫|m|=0.738 μB
SCF iter   2: F=-246916.875048 eV  dr2=4.24e2  M=-0.017 μB ∫|m|=0.571 μB
SCF iter  11: F=-247105.595995 eV  dr2=2.23e0  M=2.000 μB ∫|m|=2.245 μB
SCF iter  20: F=-247106.921953 eV  dr2=1.04e-7  M=2.000 μB ∫|m|=2.243 μB
SCF converged after 20 iterations
Magnetization: 2.0000 μB (260.0000 up, 258.0000 down)
Absolute magnetization: 2.2060 μB (∫|ρ↑−ρ↓|, with the PAW one-centre terms)
E sigma→0 (E₀):  -247106.921953 eV

Our DFT code, spin-polarised r²SCAN+U with U in eV of Ce 3.46, polymorph S335, seeded moments: nominal charges (some lines and columns)
Crystal: 60 atoms, lattice volume = 1863.776 Å³
Starting moments: Σ|m| = 1.9 μB on 2 of 60 sites
SCF iter   1: dr2=1.05e4  M=0.169 μB ∫|m|=0.726 μB
SCF iter   2: dr2=4.24e2  M=0.027 μB ∫|m|=0.307 μB
SCF iter  14: F=-247106.280564 eV  dr2=5.62e-1  M=2.000 μB ∫|m|=2.121 μB
SCF iter  27: F=-247106.605102 eV  dr2=4.92e-6  M=2.000 μB ∫|m|=2.164 μB
SCF converged after 27 iterations
Magnetization: 2.0000 μB (260.0000 up, 258.0000 down)
Absolute magnetization: 2.1533 μB (∫|ρ↑−ρ↓|, with the PAW one-centre terms)
E sigma→0 (E₀):  -247106.605102 eV

Our DFT code, spin-polarised r²SCAN+U with U in eV of Ce 3.46, polymorph S335, seeded moments: last state (some lines and columns)
Crystal: 60 atoms, lattice volume = 1863.776 Å³
Starting moments: Σ|m| = 2 μB on 2 of 60 sites
SCF iter   1: dr2=1.05e4  M=0.178 μB ∫|m|=0.761 μB
SCF iter   2: dr2=4.24e2  M=0.029 μB ∫|m|=0.323 μB
SCF iter  25: F=-247105.192972 eV  dr2=1.43e0  M=2.000 μB ∫|m|=2.164 μB
SCF iter  49: F=-247106.921446 eV  dr2=1.80e-6  M=2.000 μB ∫|m|=2.243 μB
SCF converged after 49 iterations
Magnetization: 2.0000 μB (260.0000 up, 258.0000 down)
Absolute magnetization: 2.2059 μB (∫|ρ↑−ρ↓|, with the PAW one-centre terms)
E sigma→0 (E₀):  -247106.921446 eV

Our DFT code, spin-polarised r²SCAN+U with U in eV of Ce 3.96, polymorph S375, seeded moments: free atoms (some lines and columns)
Crystal: 60 atoms, lattice volume = 1789.175 Å³
Starting moments: Σ|m| = 2 μB on 2 of 60 sites
SCF iter   1: F=-240490.062850 eV  dr2=6.78e3  M=0.314 μB ∫|m|=0.829 μB
SCF iter   2: F=-246916.849195 eV  dr2=3.74e2  M=0.041 μB ∫|m|=0.367 μB
SCF iter  26: F=-247105.457492 eV  dr2=1.13e0  M=1.998 μB ∫|m|=2.054 μB
SCF iter  50: F=-247106.315895 eV  dr2=2.46e-6  M=2.000 μB ∫|m|=2.225 μB
SCF converged after 50 iterations
Magnetization: 2.0000 μB (260.0000 up, 258.0000 down)
Absolute magnetization: 2.1889 μB (∫|ρ↑−ρ↓|, with the PAW one-centre terms)
E sigma→0 (E₀):  -247106.315895 eV

Our DFT code, spin-polarised r²SCAN+U with U in eV of Ce 3.96, polymorph S375, seeded moments: nominal charges (some lines and columns)
Crystal: 60 atoms, lattice volume = 1789.175 Å³
Starting moments: Σ|m| = 1.9 μB on 2 of 60 sites
SCF iter   1: dr2=6.78e3  M=0.241 μB ∫|m|=0.765 μB
SCF iter   2: dr2=3.75e2  M=0.033 μB ∫|m|=0.337 μB
SCF iter  13: F=-247104.513259 eV  dr2=3.86e0  M=2.000 μB ∫|m|=2.029 μB
SCF iter  24: F=-247106.389754 eV  dr2=2.41e-5  M=2.000 μB ∫|m|=2.242 μB
SCF converged after 24 iterations
Magnetization: 2.0000 μB (260.0000 up, 258.0000 down)
Absolute magnetization: 2.2045 μB (∫|ρ↑−ρ↓|, with the PAW one-centre terms)
E sigma→0 (E₀):  -247106.389754 eV

Our DFT code, spin-polarised r²SCAN+U with U in eV of Ce 3.96, polymorph S375, seeded moments: last state (some lines and columns)
Crystal: 60 atoms, lattice volume = 1789.175 Å³
Starting moments: Σ|m| = 2.02 μB on 2 of 60 sites
SCF iter   1: dr2=6.78e3  M=0.261 μB ∫|m|=0.811 μB
SCF iter   2: dr2=3.75e2  M=0.034 μB ∫|m|=0.352 μB
SCF iter  13: F=-247104.513129 eV  dr2=3.90e0  M=2.000 μB ∫|m|=2.029 μB
SCF iter  24: F=-247106.407019 eV  dr2=2.38e-5  M=2.000 μB ∫|m|=2.248 μB
SCF converged after 24 iterations
Magnetization: 2.0000 μB (260.0000 up, 258.0000 down)
Absolute magnetization: 2.2099 μB (∫|ρ↑−ρ↓|, with the PAW one-centre terms)
E sigma→0 (E₀):  -247106.407019 eV

Our DFT code, spin-polarised r²SCAN+U with U in eV of Ce 3.49, polymorph S432, seeded moments: free atoms (some lines and columns)
Crystal: 60 atoms, lattice volume = 1810.470 Å³
Starting moments: Σ|m| = 2 μB on 2 of 60 sites
SCF iter   1: F=-238032.507035 eV  dr2=9.27e3  M=0.121 μB ∫|m|=0.795 μB
SCF iter   2: F=-246876.919155 eV  dr2=4.52e2  M=-0.002 μB ∫|m|=0.323 μB
SCF iter  27: F=-247106.356653 eV  dr2=2.02e-1  M=2.000 μB ∫|m|=2.210 μB
SCF iter  52: F=-247106.617500 eV  dr2=1.40e-6  M=2.000 μB ∫|m|=2.236 μB
SCF converged after 52 iterations
Magnetization: 2.0000 μB (260.0000 up, 258.0000 down)
Absolute magnetization: 2.1990 μB (∫|ρ↑−ρ↓|, with the PAW one-centre terms)
E sigma→0 (E₀):  -247106.617500 eV

Our DFT code, spin-polarised r²SCAN+U with U in eV of Ce 3.49, polymorph S432, seeded moments: nominal charges (some lines and columns)
Crystal: 60 atoms, lattice volume = 1810.470 Å³
Starting moments: Σ|m| = 1.9 μB on 2 of 60 sites
SCF iter   1: dr2=9.27e3  M=0.105 μB ∫|m|=0.750 μB
SCF iter   2: dr2=4.52e2  M=-0.002 μB ∫|m|=0.309 μB
SCF iter  12: F=-247106.632319 eV  dr2=7.89e-3  M=2.000 μB ∫|m|=2.240 μB
SCF iter  23: F=-247106.637986 eV  dr2=7.31e-7  M=2.000 μB ∫|m|=2.241 μB
SCF converged after 23 iterations
Magnetization: 2.0000 μB (260.0000 up, 258.0000 down)
Absolute magnetization: 2.2039 μB (∫|ρ↑−ρ↓|, with the PAW one-centre terms)
E sigma→0 (E₀):  -247106.637986 eV

Our DFT code, spin-polarised r²SCAN+U with U in eV of Ce 3.49, polymorph S432, seeded moments: last state (some lines and columns)
Crystal: 60 atoms, lattice volume = 1810.470 Å³
Starting moments: Σ|m| = 2.02 μB on 2 of 60 sites
SCF iter   1: dr2=9.27e3  M=0.109 μB ∫|m|=0.796 μB
SCF iter   2: dr2=4.52e2  M=-0.000 μB ∫|m|=0.329 μB
SCF iter   9: dr2=1.84e0  M=2.000 μB ∫|m|=2.287 μB
SCF iter  17: F=-247106.675300 eV  dr2=3.82e-6  M=2.000 μB ∫|m|=2.253 μB
SCF converged after 17 iterations
Magnetization: 2.0000 μB (260.0000 up, 258.0000 down)
Absolute magnetization: 2.2153 μB (∫|ρ↑−ρ↓|, with the PAW one-centre terms)
E sigma→0 (E₀):  -247106.675300 eV

Our DFT code, spin-polarised r²SCAN+U with U in eV of Ce 3.94, polymorph S442, seeded moments: free atoms (some lines and columns)
Crystal: 60 atoms, lattice volume = 1818.530 Å³
Starting moments: Σ|m| = 2 μB on 2 of 60 sites
SCF iter   1: F=-238134.798480 eV  dr2=9.17e3  M=4.853 μB ∫|m|=6.503 μB
SCF iter   2: F=-246929.337235 eV  dr2=3.86e2  M=-0.001 μB ∫|m|=0.342 μB
SCF iter  17: F=-247106.515618 eV  dr2=9.13e-3  M=2.000 μB ∫|m|=2.233 μB
SCF iter  33: F=-247106.620136 eV  dr2=1.16e-6  M=2.000 μB ∫|m|=2.247 μB
SCF converged after 33 iterations
Magnetization: 2.0000 μB (260.0000 up, 258.0000 down)
Absolute magnetization: 2.2089 μB (∫|ρ↑−ρ↓|, with the PAW one-centre terms)
E sigma→0 (E₀):  -247106.620136 eV

Our DFT code, spin-polarised r²SCAN+U with U in eV of Ce 3.94, polymorph S442, seeded moments: nominal charges (some lines and columns)
Crystal: 60 atoms, lattice volume = 1818.530 Å³
Starting moments: Σ|m| = 1.9 μB on 2 of 60 sites
SCF iter   1: dr2=9.22e3  M=3.220 μB ∫|m|=4.657 μB
SCF iter   2: dr2=3.92e2  M=-0.000 μB ∫|m|=0.301 μB
SCF iter  12: F=-247106.606958 eV  dr2=1.02e-2  M=2.000 μB ∫|m|=2.247 μB
SCF iter  22: F=-247106.613209 eV  dr2=6.39e-7  M=2.000 μB ∫|m|=2.247 μB
SCF converged after 22 iterations
Magnetization: 2.0000 μB (260.0000 up, 258.0000 down)
Absolute magnetization: 2.2092 μB (∫|ρ↑−ρ↓|, with the PAW one-centre terms)
E sigma→0 (E₀):  -247106.613209 eV

Our DFT code, spin-polarised r²SCAN+U with U in eV of Ce 3.94, polymorph S442, seeded moments: last state (some lines and columns)
Crystal: 60 atoms, lattice volume = 1818.530 Å³
Starting moments: Σ|m| = 2.02 μB on 2 of 60 sites
SCF iter   1: dr2=9.17e3  M=3.834 μB ∫|m|=5.455 μB
SCF iter   2: dr2=3.83e2  M=-0.002 μB ∫|m|=0.376 μB
SCF iter   9: dr2=2.39e0  M=2.000 μB ∫|m|=2.280 μB
SCF iter  17: F=-247106.623958 eV  dr2=8.45e-6  M=2.000 μB ∫|m|=2.248 μB
SCF converged after 17 iterations
Magnetization: 2.0000 μB (260.0000 up, 258.0000 down)
Absolute magnetization: 2.2101 μB (∫|ρ↑−ρ↓|, with the PAW one-centre terms)
E sigma→0 (E₀):  -247106.623958 eV

Our DFT code, spin-polarised r²SCAN+U with U in eV of Ce 3.99, polymorph S448, seeded moments: free atoms (some lines and columns)
Crystal: 60 atoms, lattice volume = 1831.654 Å³
Starting moments: Σ|m| = 2 μB on 2 of 60 sites
SCF iter   1: F=-237824.631902 eV  dr2=9.49e3  M=1.186 μB ∫|m|=1.592 μB
SCF iter   2: F=-246908.934684 eV  dr2=4.27e2  M=0.000 μB ∫|m|=0.383 μB
SCF iter  11: F=-246973.648735 eV  dr2=1.41e2  M=1.221 μB ∫|m|=1.529 μB
SCF iter  20: F=-247106.718043 eV  dr2=2.39e-7  M=2.000 μB ∫|m|=2.249 μB
SCF converged after 20 iterations
Magnetization: 2.0000 μB (260.0000 up, 258.0000 down)
Absolute magnetization: 2.2113 μB (∫|ρ↑−ρ↓|, with the PAW one-centre terms)
E sigma→0 (E₀):  -247106.718043 eV

Our DFT code, spin-polarised r²SCAN+U with U in eV of Ce 3.99, polymorph S448, seeded moments: nominal charges (some lines and columns)
Crystal: 60 atoms, lattice volume = 1831.654 Å³
Starting moments: Σ|m| = 1.9 μB on 2 of 60 sites
SCF iter   1: dr2=9.52e3  M=0.619 μB ∫|m|=1.015 μB
SCF iter   2: dr2=4.32e2  M=0.000 μB ∫|m|=0.296 μB
SCF iter   9: dr2=2.60e-1  M=2.000 μB ∫|m|=2.282 μB
SCF iter  17: F=-247106.711814 eV  dr2=3.61e-6  M=2.000 μB ∫|m|=2.249 μB
SCF converged after 17 iterations
Magnetization: 2.0000 μB (260.0000 up, 258.0000 down)
Absolute magnetization: 2.2116 μB (∫|ρ↑−ρ↓|, with the PAW one-centre terms)
E sigma→0 (E₀):  -247106.711814 eV

Our DFT code, spin-polarised r²SCAN+U with U in eV of Ce 3.99, polymorph S448, seeded moments: last state (some lines and columns)
Crystal: 60 atoms, lattice volume = 1831.654 Å³
Starting moments: Σ|m| = 2.02 μB on 2 of 60 sites
SCF iter   1: dr2=9.50e3  M=0.808 μB ∫|m|=1.224 μB
SCF iter   2: dr2=4.30e2  M=0.000 μB ∫|m|=0.310 μB
SCF iter   8: dr2=3.33e0  M=2.000 μB ∫|m|=2.291 μB
SCF iter  15: F=-247106.718140 eV  dr2=3.75e-5  M=2.000 μB ∫|m|=2.249 μB
SCF converged after 15 iterations
Magnetization: 2.0000 μB (260.0000 up, 258.0000 down)
Absolute magnetization: 2.2113 μB (∫|ρ↑−ρ↓|, with the PAW one-centre terms)
E sigma→0 (E₀):  -247106.718140 eV

Our DFT code, spin-polarised r²SCAN+U with U in eV of Ce 3.61, polymorph S556, seeded moments: free atoms (some lines and columns)
Crystal: 60 atoms, lattice volume = 1824.850 Å³
Starting moments: Σ|m| = 2 μB on 2 of 60 sites
SCF iter   1: F=-237235.713885 eV  dr2=1.01e4  M=0.244 μB ∫|m|=0.850 μB
SCF iter   2: F=-246875.031296 eV  dr2=4.66e2  M=0.006 μB ∫|m|=0.400 μB
SCF iter  13: F=-245076.389410 eV  dr2=2.03e3  M=-0.203 μB ∫|m|=0.304 μB
SCF iter  25: F=-247106.741086 eV  dr2=4.88e-8  M=2.000 μB ∫|m|=2.259 μB
SCF converged after 25 iterations
Magnetization: 2.0000 μB (260.0000 up, 258.0000 down)
Absolute magnetization: 2.2207 μB (∫|ρ↑−ρ↓|, with the PAW one-centre terms)
E sigma→0 (E₀):  -247106.741086 eV

Our DFT code, spin-polarised r²SCAN+U with U in eV of Ce 3.61, polymorph S556, seeded moments: nominal charges (some lines and columns)
Crystal: 60 atoms, lattice volume = 1824.850 Å³
Starting moments: Σ|m| = 1.9 μB on 2 of 60 sites
SCF iter   1: dr2=1.01e4  M=0.210 μB ∫|m|=0.820 μB
SCF iter   2: dr2=4.66e2  M=-0.010 μB ∫|m|=0.316 μB
SCF iter   9: dr2=3.17e0  M=2.000 μB ∫|m|=2.277 μB
SCF iter  17: F=-247106.705914 eV  dr2=1.20e-5  M=2.000 μB ∫|m|=2.247 μB
SCF converged after 17 iterations
Magnetization: 2.0000 μB (260.0000 up, 258.0000 down)
Absolute magnetization: 2.2092 μB (∫|ρ↑−ρ↓|, with the PAW one-centre terms)
E sigma→0 (E₀):  -247106.705914 eV

Our DFT code, spin-polarised r²SCAN+U with U in eV of Ce 3.61, polymorph S556, seeded moments: last state (some lines and columns)
Crystal: 60 atoms, lattice volume = 1824.850 Å³
Starting moments: Σ|m| = 2.02 μB on 2 of 60 sites
SCF iter   1: dr2=1.01e4  M=0.228 μB ∫|m|=0.868 μB
SCF iter   2: dr2=4.66e2  M=-0.012 μB ∫|m|=0.334 μB
SCF iter   9: dr2=2.11e-1  M=2.000 μB ∫|m|=2.285 μB
SCF iter  16: F=-247106.741079 eV  dr2=8.74e-6  M=2.000 μB ∫|m|=2.259 μB
SCF converged after 16 iterations
Magnetization: 2.0000 μB (260.0000 up, 258.0000 down)
Absolute magnetization: 2.2206 μB (∫|ρ↑−ρ↓|, with the PAW one-centre terms)
E sigma→0 (E₀):  -247106.741079 eV
